# Thermal expansion and heat capacity: Ag4B2OF8, polymorph S2

The nominal charges in Ag4B2OF8 are Ag +1, B +3, O -2 and F -1.

Thermal expansion and heat capacity of polymorph S2, from harmonic phonons in the learned potential
| At 300 K | Value | Error bar | The bar covers |
| --- | --- | --- | --- |
| Volume expansion, first order (10⁻⁶/K) | 73.9 | ±73.9 | supercell, mesh and strain; the two theories |
| Grüneisen parameter, αBV/Cv | 1.22 | ±1.22 | supercell, mesh and strain; the two theories |
| Cp (J/(K mol of atoms)) | 19.52 | ±0.84 | supercell, mesh and strain; the expansion's bar |
| Vibrational entropy (J/(K mol of atoms)) | 28.53 | ±0.01 | supercell, mesh and strain |
| Static bulk modulus (GPa) | 40.2 | ±0.1 | supercell, mesh and strain |
| Cp (J/(g K)) | 0.472 | ±0.020 | supercell, mesh and strain; the expansion's bar |
| Debye temperature of the hot limit, from the mean square frequency (K) | 915 | not calculated | nothing |

Linear expansion of S2 at 300 K, to first order (10⁻⁶/K)
| Run | Along a | Along b | Along c | Least principal value | Middle | Greatest |
| --- | --- | --- | --- | --- | --- | --- |
| Main | 47.1 | 38.9 | 5.8 | −15.7 | 38.9 | 50.7 |
| Repeated with other settings | 46.6 | 32.9 | 24.7 | −8.3 | 32.9 | 57.4 |

Against temperature
| T (K) | Volume expansion, first order (10⁻⁶/K) | Volume expansion, quasi-harmonic over volume (10⁻⁶/K) | Cp, first order (J/(g K)) | Bulk modulus, quasi-harmonic over volume (GPa) |
| --- | --- | --- | --- | --- |
| 100 | 57.1 | 83.2 | 0.287 | 35.1 |
| 200 | 70.0 | none | 0.401 | none |
| 300 | 73.9 | none | 0.472 | none |
| 400 | 75.8 | none | 0.519 | none |
| 600 | 77.6 | none | 0.577 | none |

Sources of the error bar on the first-order volume expansion of S2, added in quadrature
| Source | Arithmetic | Change (10⁻⁶/K) |
| --- | --- | --- |
| supercell, mesh and strain | 82.06 − 73.95 | 8.11 |
| the two theories | (102.47 − 65.76) × 300/150 | 73.42 |

Limits and warnings
No bar covers anharmonicity beyond the quasi-harmonic level or the functional's error.
Even at 100 K the two routes give 57.1 and 83.2 × 10⁻⁶/K for S2, so their difference may be partly numerical.
In S2 55% of the rms force at 600 K isn't harmonic, so its values at that temperature and above are rough.
For Ag in S2 45% of the rms force isn't harmonic at 300 K, so that element's motion is rough from there.
No separate long-range electric term is added to the phonons, so the splitting of longitudinal from transverse optical modes is missing at Γ and rough near it.
Values above room temperature assume that the phase survives.

Wall time and hardware
The relaxation and the phonons at rest, under strain and at each volume, with their tests, in the learned potential, for S2 (60 atoms in the cell): 324 s on one H100 and 20 CPU cores, both shared with up to five other calculations.
